# Powder patterns and thermal motion: Rb3Cu2SeBr3, polymorph S15

DFT here is VASP in r²SCAN+rVV10.

The nominal charges in Rb3Cu2SeBr3 are Rb +1, Cu +1, Se -2 and Br -1.

Conventional cell of polymorph S15 in DFT, without thermal expansion
| Space group | a (Å) | b | c | α (°) | β | γ |
| --- | --- | --- | --- | --- | --- | --- |
| P1 | 4.731 | 6.901 | 36.205 | 91.0 | 91.9 | 91.8 |

Its highest X-ray peaks from 2θ = 3.1° to 70°, simulated for a wavelength of 1.5406 Å and lines 0.12° wide, each given by the reflection that adds the most at its top
| h k l | d (Å) | 2θ (°) | Peak's height (highest = 100) |
| --- | --- | --- | --- |
| 0 0 2 | 18.089 | 4.88 | 100 |
| 0 0 3 | 12.059 | 7.32 | 38 |
| 1 0 −7 | 3.549 | 25.07 | 31 |
| 0 2 0 | 3.448 | 25.82 | 69 |
| 1 0 7 | 3.429 | 25.96 | 72 |
| 1 0 −8 | 3.325 | 26.79 | 45 |

Limits and warnings
Texture, absorption, anomalous scattering and diffuse scattering are left out.
The peaks' angles have no error bar, since the learned potential's relaxed structure is too far from DFT's for their lines to be compared.
No thermal factors or expansion could be calculated for S15, since too many of its interpolated phonons in the learned potential are imaginary.
